# HSE06 under pressure for F1-1: K7Na7Tl7Ag7Hg8O18

Its self-consistent runs, the preliminary ones and those for corrections included. Energies and band edges depend on the cutoff and k-points, and different programs and functionals share no zero. A gap that is reported also takes in k-points off these meshes
| Program | Functional | Cutoff (eV) | Cell | Å³/atom | k-points | Energy (eV) | Band edges on its mesh (eV) | Pressure (GPa) | Largest force (eV/Å) |
| --- | --- | --- | --- | --- | --- | --- | --- | --- | --- |
| Our DFT code | r2scan+rvv10 | 500 | K7Na7Tl7Ag7Hg8O18 | 18.975 | 23 | −275434.98845 | 8.4237 9.3310 | −0.023 | 0.0006 |
| Our DFT code | r2scan+rvv10 | 500 | K7Na7Tl7Ag7Hg8O18 | 19.165 | 23 | −275434.96885 | 8.2984 9.2116 | −0.404 | 0.0018 |
| Our DFT code | r2scan+rvv10 | 500 | K7Na7Tl7Ag7Hg8O18 | 19.165 | 23 | −275434.96539 | 8.2946 9.2156 | −0.435 | 0.0010 |
| Our DFT code | r2scan+rvv10 | 500 | K7Na7Tl7Ag7Hg8O18 | 19.165 | 23 | −275434.97418 | 8.2782 9.1935 | −0.372 | 0.0017 |
| Our DFT code | r2scan+rvv10 | 500 | K7Na7Tl7Ag7Hg8O18 | 18.975 | 23 | −275434.97614 | 8.4140 9.3251 | −0.022 | 0.0013 |
| Our DFT code | r2scan+rvv10 | 500 | K7Na7Tl7Ag7Hg8O18 | 18.975 | 23 | −275434.97819 | 8.4445 9.3355 | −0.004 | 0.0015 |
| Our DFT code | r2scan+rvv10 | 500 | K7Na7Tl7Ag7Hg8O18 | 18.975 | 23 | −275434.97982 | 8.4270 9.3348 | −0.017 | 0.0013 |
| Our DFT code | r2scan+rvv10 | 500 | K7Na7Tl7Ag7Hg8O18 | 18.599 | 23 | −275434.94095 | 8.6986 9.5945 | 0.776 | 0.0013 |
| Our DFT code | r2scan+rvv10 | 500 | K7Na7Tl7Ag7Hg8O18 | 19.358 | 23 | −275434.93899 | 8.1532 9.0743 | −0.740 | 0.0028 |
| Our DFT code | r2scan+rvv10 | 500 | K7Na7Tl7Ag7Hg8O18 | 18.599 | 23 | −275434.94100 | 8.6981 9.5944 | 0.776 | 0.0011 |
| Our DFT code | r2scan+rvv10 | 500 | K7Na7Tl7Ag7Hg8O18 | 19.358 | 23 | −275434.93897 | 8.1539 9.0748 | −0.740 | 0.0003 |
| Our DFT code | hse06 | 500 | K7Na7Tl7Ag7Hg8O18 | 18.975 | 6 | −275200.09676 | 8.2352 9.4494 |  |  |
| Our DFT code | hse06 (U for its start only) | 500 | K7Na7Tl7Ag7Hg8O18 | 18.975 | 6 | −275200.09679 | 8.2352 9.4495 |  |  |
| Our DFT code | r2scan+rvv10 | 500 | K7Na7Tl7Ag7Hg8O18 | 18.599 | 14 | −275434.94076 | 8.6986 9.5630 |  |  |
| Our DFT code | r2scan+rvv10 | 500 | K7Na7Tl7Ag7Hg8O18 | 18.975 | 14 | −275434.98829 | 8.4215 9.2999 |  |  |
| Our DFT code | r2scan+rvv10 | 500 | K7Na7Tl7Ag7Hg8O18 | 19.358 | 14 | −275434.93876 | 8.1554 9.0443 |  |  |
| Our DFT code | hse06 | 500 | K7Na7Tl7Ag7Hg8O18 | 18.599 | 6 | −275199.79143 | 8.5077 9.7012 |  |  |
| Our DFT code | hse06 | 500 | K7Na7Tl7Ag7Hg8O18 | 18.975 | 6 | −275200.10383 | 8.2387 9.4420 |  |  |
| Our DFT code | hse06 | 500 | K7Na7Tl7Ag7Hg8O18 | 19.358 | 6 | −275200.31982 | 7.9746 9.1903 |  |  |
